# Thermal expansion and heat capacity: SrCoCu3O4, polymorph S14

The nominal charges in SrCoCu3O4 are Sr +2, Co +3, Cu +1 and O -2.

Thermal expansion and heat capacity of polymorph S14, from harmonic phonons in the learned potential
| At 300 K | Value | Error bar | The bar covers |
| --- | --- | --- | --- |
| Volume expansion, first order (10⁻⁶/K) | 26.2 | ±4.9 | supercell, mesh and strain; the two theories |
| Volume expansion, quasi-harmonic over volume (10⁻⁶/K) | 31.1 | ±5.0 | the two theories; the fit's range |
| Grüneisen parameter, αBV/Cv | 1.07 | ±0.20 | supercell, mesh and strain; the two theories |
| Cp (J/(K mol of atoms)) | 20.93 | ±0.05 | supercell, mesh and strain; the expansion's bar |
| Vibrational entropy (J/(K mol of atoms)) | 24.98 | ±0.01 | supercell, mesh and strain |
| Static bulk modulus (GPa) | 106.2 | ±0.1 | supercell, mesh and strain |
| Bulk modulus, quasi-harmonic over volume (GPa) | 96.3 | ±0.9 | the fit's range |
| Cp (J/(g K)) | 0.469 | ±0.001 | supercell, mesh and strain; the expansion's bar |
| Debye temperature of the hot limit, from the mean square frequency (K) | 631 | not calculated | nothing |

Linear expansion of S14 at 300 K, to first order (10⁻⁶/K)
| Run | Along a | Along b | Along c | Least principal value | Middle | Greatest |
| --- | --- | --- | --- | --- | --- | --- |
| Main | 16.9 | 20.9 | −15.5 | −16.0 | 20.9 | 21.3 |
| Repeated with other settings | 16.4 | 20.8 | −15.3 | −15.7 | 20.8 | 20.9 |

Against temperature
| T (K) | Volume expansion, first order (10⁻⁶/K) | Volume expansion, quasi-harmonic over volume (10⁻⁶/K) | Cp, first order (J/(g K)) | Bulk modulus, quasi-harmonic over volume (GPa) |
| --- | --- | --- | --- | --- |
| 100 | 12.4 | 14.4 | 0.242 | 102.2 |
| 200 | 21.7 | 25.0 | 0.393 | 99.4 |
| 300 | 26.2 | 31.1 | 0.469 | 96.3 |
| 400 | 28.5 | 35.2 | 0.509 | 93.0 |
| 600 | 30.4 | 41.4 | 0.546 | 86.2 |
| 900 | 31.3 | none | 0.570 | none |

Sources of the error bar on the first-order volume expansion of S14, added in quadrature
| Source | Arithmetic | Change (10⁻⁶/K) |
| --- | --- | --- |
| supercell, mesh and strain | 26.07 − 26.24 | −0.17 |
| the two theories | 31.13 − 26.24 | 4.89 |

Limits and warnings
No bar covers anharmonicity beyond the quasi-harmonic level or the functional's error.
For these phonons DFT's structure of S14 was relaxed afresh in the learned potential, which changed it by 1.1% in volume and up to 0.52 Å in an atom's place. The phonons are those of the result, which can differ from the search's structure too.
The potential has no spins, so magnetic order, its heat capacity and its coupling to the lattice are left out.
For Co in S14 43% of the rms force isn't harmonic at 600 K, so that element's motion is rough from there.
No separate long-range electric term is added to the phonons, so the splitting of longitudinal from transverse optical modes is missing at Γ and rough near it.
Values above room temperature assume that the phase survives. The electrons' heat capacity is left out.

Wall time and hardware
The relaxation and the phonons at rest, under strain and at each volume, with their tests, in the learned potential, for S14 (36 atoms in the cell): 161 s on one H100 and 20 CPU cores, both shared with up to five other calculations.
